# Powder patterns and thermal motion: BaTi12Zn4, polymorph S112

DFT here is VASP in r²SCAN+rVV10.

BaTi12Zn4 is treated as an alloy, with no charges.

Conventional cell of polymorph S112 at 300 K, from DFT's static cell and the learned potential's expansion by zero-point and thermal motion together
| Space group | a (Å) | b | c | α (°) | β | γ |
| --- | --- | --- | --- | --- | --- | --- |
| I4mm | 4.074 | 4.074 | 77.234 | 90.0 | 90.0 | 90.0 |

Its highest X-ray peaks from 2θ = 3.1° to 70°, simulated for a wavelength of 1.5406 Å and lines 0.12° wide, each given by the reflection that adds the most at its top, and how far the learned potential's own cell would shift that
| h k l | d (Å) | 2θ (°) | Peak's height (highest = 100) | Shift in 2θ (°) |
| --- | --- | --- | --- | --- |
| 1 0 19 | 2.878 | 31.05 | 23 | −0.02 |
| 1 1 18 | 2.392 | 37.58 | 48 | −0.26 |
| 1 1 20 | 2.309 | 38.97 | 100 | −0.21 |
| 2 0 0 | 2.037 | 44.44 | 67 | −0.76 |
| 2 2 0 | 1.440 | 64.66 | 21 | −1.18 |
| 2 0 40 | 1.401 | 66.69 | 17 | 0.01 |

Mean square displacements in S112 at 300 K, in the learned potential (Å²)
| Ti | Zn | Ba |
| --- | --- | --- |
| 0.0073 | 0.0114 | 0.0171 |

Limits and warnings
Texture, absorption, anomalous scattering and diffuse scattering are left out.


DFT did not finish relaxing S112, so its peaks' angles, and their shifts in the learned potential's cell, are for a cell that
  isn't at DFT's minimum.